# A search for the first reaction for Eu: Yb8Sm4Eu15

Its self-consistent runs, the preliminary ones and those for corrections included. Energies and band edges depend on the program, functional, cutoff and k-points. VASP's pressures are less well converged than its energies
| Program | Functional | Cutoff (eV) | Cell | Å³/atom | k-points | Energy (eV) | Pressure (GPa) | Largest force (eV/Å) |
| --- | --- | --- | --- | --- | --- | --- | --- | --- |
| VASP | r2scan+rvv10 | 600 | O1H2 | 650.000 | 1 | −15.06425 | −0.002 | 0.0013 |
| VASP | r2scan+rvv10 | 600 | O1H2 | 650.000 | 1 | −15.06426 | −0.002 | 0.0012 |
| VASP | r2scan+rvv10 (spin) | 500 | H24O12 | 7.553 | 6 | −189.25167 |  | 0.1471 |
| VASP | r2scan+rvv10 | 600 | H24O12 | 7.623 | 6 | −189.36414 | 0.038 | 0.0126 |
| VASP | r2scan+rvv10 | 600 | H24O12 | 7.623 | 16 | −189.36403 | −0.232 | 0.0126 |
| VASP | r2scan+rvv10 (spin) | 500 | H24O12 | 7.799 | 6 | −189.14530 |  | 0.1302 |
| VASP | r2scan+rvv10 | 600 | H24O12 | 7.701 | 6 | −189.29033 | 0.054 | 0.0072 |
| VASP | r2scan+rvv10 | 600 | H24O12 | 7.701 | 18 | −189.29000 | −0.189 | 0.0077 |
| VASP | r2scan+rvv10 (spin) | 500 | H8O4 | 6.227 | 12 | −63.04217 |  | 0.1829 |
| VASP | r2scan+rvv10 | 600 | H8O4 | 6.065 | 12 | −63.09342 | 0.128 | 0.0228 |
| VASP | r2scan+rvv10 | 600 | H8O4 | 6.065 | 40 | −63.09322 | −0.156 | 0.0229 |
| VASP | r2scan+rvv10 (spin) | 500 | Eu2H2 | 21.877 | 15 | −86.75517 |  | 0.0513 |
| VASP | r2scan+rvv10 (spin) | 600 | Eu2H2 | 21.762 | 18 | −86.77945 | 0.071 | 0.0013 |
| VASP | r2scan+rvv10 (spin) | 500 | Eu2H2 | 21.762 | 39 | −86.61186 |  | 0.2509 |
| VASP | r2scan+rvv10 (spin) | 500 | Eu2H2 | 21.762 | 39 | −86.74072 |  | 0.0088 |
| VASP | r2scan+rvv10 (spin) | 500 | Eu4H4 | 21.762 | 30 | −173.17180 |  | 0.2234 |
| VASP | r2scan+rvv10 (spin) | 500 | Eu4H4 | 21.762 | 24 | −173.31985 |  | 0.4139 |
| VASP | r2scan+rvv10 (spin) | 500 | Eu4H4 | 21.762 | 24 | −173.53465 |  | 0.0987 |
| VASP | r2scan+rvv10 (spin) | 600 | Eu4H4 | 21.762 | 24 | −173.60928 | −0.444 | 0.0957 |
| VASP | r2scan+rvv10 (spin) | 500 | Eu1O1 | 15.911 | 10 | −50.95760 |  | 0.0000 |
| VASP | r2scan+rvv10 (spin) | 600 | Eu1O1 | 15.782 | 29 | −50.96877 | −0.071 | 0.0000 |
| VASP | r2scan+rvv10 (spin) | 500 | Eu2O2 | 15.782 | 32 | −101.82188 |  | 0.0000 |
| VASP | r2scan+rvv10 (spin) | 500 | Eu1O1 | 15.782 | 22 | −50.95423 |  | 0.0000 |
| VASP | r2scan+rvv10 (spin) | 500 | Eu2O2 | 15.782 | 35 | −101.80615 |  | 0.0000 |
| VASP | r2scan+rvv10 (spin) | 500 | Eu1O1 | 15.782 | 29 | −50.95455 |  | 0.0000 |
| VASP | r2scan+rvv10 (spin) | 500 | Eu4O4 | 15.782 | 21 | −203.59607 |  | 0.0000 |
| VASP | r2scan+rvv10 (spin) | 500 | Eu4O4 | 15.782 | 24 | −203.73486 |  | 0.1062 |
| VASP | r2scan+rvv10 (spin) | 600 | Eu1O1 | 15.782 | 120 | −50.96884 | −0.204 | 0.0000 |
| VASP | r2scan+rvv10 (spin) | 500 | Eu4H2 | 29.662 | 9 | −164.49196 |  | 0.0808 |
| VASP | r2scan+rvv10 (spin) | 600 | Eu4H2 | 28.436 | 12 | −164.56607 | 0.130 | 0.0032 |
| VASP | r2scan+rvv10 (spin) | 500 | Eu4H2 | 28.436 | 24 | −164.07935 |  | 0.2273 |
| VASP | r2scan+rvv10 (spin) | 500 | Eu4H2 | 28.436 | 24 | −164.49579 |  | 0.0374 |
| VASP | r2scan+rvv10 (spin) | 500 | Eu4H2 | 28.436 | 24 | −164.44726 |  | 0.4113 |
| VASP | r2scan+rvv10 (spin) | 500 | Eu4H2 | 28.436 | 24 | −164.46000 |  | 0.6580 |
| VASP | r2scan+rvv10 (spin) | 500 | Eu8H4 | 28.436 | 22 | −328.03725 |  | 0.2052 |
| VASP | r2scan+rvv10 (spin) | 500 | Eu8H4 | 28.436 | 15 | −329.07431 |  | 0.1062 |
| VASP | r2scan+rvv10 (spin) | 500 | Eu8H4 | 28.436 | 15 | −328.81343 |  | 0.6165 |
| VASP | r2scan+rvv10 (spin) | 500 | Eu8H4 | 28.436 | 26 | −328.51848 |  | 0.1894 |
| VASP | r2scan+rvv10 (spin) | 600 | Eu4H2 | 28.037 | 12 | −164.63840 | −0.003 | 0.0044 |
| VASP | r2scan+rvv10 (spin) | 600 | Eu4H2 | 28.037 | 40 | −164.64813 | −0.077 | 0.0036 |
| VASP | r2scan+rvv10 (spin) | 600 | Eu8H4 | 28.436 | 25 | −329.19940 | −0.123 | 0.0988 |
| VASP | r2scan+rvv10 (spin) | 500 | Eu4H2 | 28.037 | 24 | −164.44339 |  | 0.3238 |
| VASP | r2scan+rvv10 (spin) | 500 | Eu4H2 | 28.037 | 24 | −163.98558 |  | 0.5146 |
| VASP | r2scan+rvv10 (spin) | 500 | Eu4H2 | 28.037 | 24 | −164.58774 |  | 0.0062 |
| VASP | r2scan+rvv10 (spin) | 500 | Eu4H2 | 28.037 | 24 | −164.16740 |  | 0.9296 |
| VASP | r2scan+rvv10 (spin) | 500 | Eu8H4 | 28.037 | 22 | −327.90531 |  | 0.5166 |
| VASP | r2scan+rvv10 (spin) | 500 | Eu8H4 | 28.037 | 15 | −329.00640 |  | 0.2697 |
| VASP | r2scan+rvv10 (spin) | 500 | Eu1H2 | 14.867 | 10 | −47.78625 |  | 0.0000 |
| VASP | r2scan+rvv10 (spin) | 600 | Eu1H2 | 14.400 | 16 | −47.81189 | 0.027 | 0.0000 |
| VASP | r2scan+rvv10 (spin) | 500 | Eu2H4 | 14.400 | 39 | −95.47647 |  | 0.0000 |
| VASP | r2scan+rvv10 (spin) | 500 | Eu1H2 | 14.400 | 29 | −47.78904 |  | 0.0000 |
| VASP | r2scan+rvv10 (spin) | 500 | Eu2H4 | 14.400 | 35 | −95.50511 |  | 0.0019 |
| VASP | r2scan+rvv10 (spin) | 600 | Eu1H2 | 14.400 | 104 | −47.81032 | −0.199 | 0.0000 |
| VASP | r2scan+rvv10 (spin) | 500 | Eu2 | 42.290 | 18 | −77.83093 |  | 0.0816 |
| VASP | r2scan+rvv10 (spin) | 600 | Eu2 | 40.811 | 55 | −77.88333 | 0.049 | 0.0013 |
| VASP | r2scan+rvv10 (spin) | 500 | Eu2 | 40.811 | 98 | −77.67028 |  | 0.0051 |
| VASP | r2scan+rvv10 (spin) | 500 | Eu2 | 40.811 | 98 | −77.85205 |  | 0.0019 |
| VASP | r2scan+rvv10 (spin) | 500 | Eu4 | 40.811 | 78 | −155.45088 |  | 0.1411 |
| VASP | r2scan+rvv10 (spin) | 500 | Eu4 | 40.811 | 78 | −155.17650 |  | 0.1297 |
| VASP | r2scan+rvv10 (spin) | 500 | Eu4 | 40.811 | 73 | −155.68359 |  | 0.3041 |
| VASP | r2scan+rvv10 (spin) | 500 | Eu4 | 40.811 | 122 | −155.25104 |  | 0.2563 |
| VASP | r2scan+rvv10 (spin) | 600 | Eu4 | 40.545 | 18 | −155.80140 | −0.014 | 0.0038 |
| VASP | r2scan+rvv10 (spin) | 600 | Eu4 | 40.545 | 195 | −155.79493 | −0.072 | 0.0064 |
| VASP | r2scan+rvv10 (spin) | 500 | Eu4 | 42.185 | 10 | −155.66632 |  | 0.0000 |
| VASP | r2scan+rvv10 (spin) | 600 | Eu4 | 40.761 | 14 | −155.68299 | 0.015 | 0.0000 |
| VASP | r2scan+rvv10 (spin) | 500 | Eu4 | 40.761 | 20 | −155.41809 |  | 0.0000 |
| VASP | r2scan+rvv10 (spin) | 500 | Eu4 | 40.761 | 20 | −155.64191 |  | 0.0000 |
| VASP | r2scan+rvv10 (spin) | 500 | Eu8 | 40.761 | 26 | −310.96323 |  | 0.1400 |
| VASP | r2scan+rvv10 (spin) | 500 | Eu8 | 40.761 | 26 | −310.20944 |  | 0.0912 |
| VASP | r2scan+rvv10 (spin) | 500 | Eu4 | 40.761 | 20 | −155.65681 |  | 0.2921 |
| VASP | r2scan+rvv10 (spin) | 600 | Eu4 | 40.612 | 14 | −155.78002 | −0.144 | 0.0005 |
| VASP | r2scan+rvv10 (spin) | 600 | Eu4 | 40.612 | 72 | −155.76452 | −0.185 | 0.0116 |
| VASP | r2scan+rvv10 (spin) | 500 | Eu12H4 | 32.255 | 6 | −484.73850 |  | 0.0748 |
| VASP | r2scan+rvv10 (spin) | 600 | Eu12H4 | 31.339 | 8 | −485.02569 | −0.066 | 0.0067 |
| VASP | r2scan+rvv10 (spin) | 500 | Eu12H4 | 31.339 | 20 | −483.88234 |  | 0.1266 |
| VASP | r2scan+rvv10 (spin) | 500 | Eu12H4 | 31.339 | 20 | −484.80936 |  | 0.0692 |
| VASP | r2scan+rvv10 (spin) | 500 | Eu12H4 | 31.339 | 20 | −483.47226 |  | 0.2558 |
| VASP | r2scan+rvv10 (spin) | 500 | Eu12H4 | 31.339 | 20 | −484.26216 |  | 0.1047 |
| VASP | r2scan+rvv10 (spin) | 500 | Eu12H4 | 31.339 | 20 | −483.72302 |  | 0.1673 |
| VASP | r2scan+rvv10 (spin) | 500 | Eu12H4 | 31.339 | 20 | −483.99099 |  | 0.3113 |
| VASP | r2scan+rvv10 (spin) | 500 | Eu24H8 | 31.339 | 12 | −968.60043 |  | 0.2665 |
| VASP | r2scan+rvv10 (spin) | 500 | Eu12H4 | 31.339 | 20 | −484.80116 |  | 0.0267 |
| VASP | r2scan+rvv10 (spin) | 500 | Eu24H8 | 31.339 | 12 | −968.08114 |  | 0.5483 |
| VASP | r2scan+rvv10 (spin) | 600 | Eu12H4 | 31.339 | 27 | −484.99230 | −0.108 | 0.0307 |
